# Optical properties: Tl4Bi3Sb13, polymorph F3

Tl4Bi3Sb13 is treated as an alloy, with no charges.

Optical properties of Tl4Bi3Sb13 in polymorph F3
Orderings: F3-1 (P-1), 40 atoms, standing for 53% of the weight at 300 K; F3-354 (P1), 40 atoms, standing for 46% of the weight at 300 K
Each share includes any other orderings that were assigned to it
Method: independent electrons in r²SCAN+rVV10, with an assumed damping of 0.1 eV
Left out: excitons, local fields (not in the ±; a field response has them), transitions that need a phonon, spin–orbit coupling in the spectrum, bands over 21 eV up
Not reliable: VASP's plasma energy along an axis with only two k-points, where symmetry can cancel the velocity, and so the anisotropy and the infrared along it
Not in the ±: the smearing and the few k-points, which can lower or raise VASP's plasma energy, in other structures often by over 10%


VASP, squared plasma energy along x, y, z in ordering F3-1 (P-1) (eV²; no gap; filling smeared by 0.2 eV; no spin)
2×2×2: 0.000, 0.000, 0.000
3×2×2: 12.002, 8.741, 16.557
3×3×2: 15.600, 11.648, 9.846
mean without 2×2×2, where symmetry cancels every velocity: 13.801, 10.194, 13.201

Colour of reflected daylight in ordering F3-1 (P-1) (CIELAB)
L* 89, a* -1, b* 1

Weighted means (of the mean spectrum of three close k-meshes; ± is their scatter, and at least the last digit; the free electrons' part leaves out the 2×2×2 mesh; the count along a₃ wasn't varied)
Plasma energy of the free electrons, as a root mean square (eV): 2.68 ± 0.13; by ordering 3.52, 1.71
Least principal plasma energy (eV): 1.61 ± 0.30; by ordering 1.85, 1.32
Greatest principal plasma energy (eV): 3.59 ± 0.30; by ordering 5.01, 1.97
Reflectance at 193 nm (%): 49.7 ± 1.2; by ordering 50.9, 48.3
Reflectance at 450 nm (%): 74.3 ± 0.8; by ordering 73.5, 75.1
Reflectance at 589 nm (%): 74.7 ± 2.7; by ordering 74.9, 74.5
Reflectance at 1550 nm (%): 74.1 ± 1.6; by ordering 73.0, 75.3



Wall time and hardware
Rough PBE steps, only to start the orbitals (for the spectrum), in VASP at 600 eV, 40 atoms of F3-1 (P-1), 26 k-points, 344 bands: 6602 s on 16 CPU cores (AMD EPYC)
r²SCAN+rVV10, self-consistent (for the spectrum), in VASP at 600 eV, 40 atoms of F3-1 (P-1), 26 k-points, 344 bands: 5748 s on 16 CPU cores (AMD EPYC)
r²SCAN+rVV10, dielectric function at the held density (for the spectrum; 2 runs of its k-mesh series together), in VASP at 600 eV, 40 atoms of F3-1 (P-1), 8 k-points, 656 bands: 7723 s on 16 CPU cores (AMD EPYC)
r²SCAN+rVV10, dielectric function at the held density (for the spectrum), in VASP at 600 eV, 40 atoms of F3-1 (P-1), 10 k-points, 656 bands: 4646 s on 16 CPU cores (AMD EPYC)
Rough PBE steps, only to start the orbitals (for the spectrum), in VASP at 600 eV, 40 atoms of F3-354 (P1), 26 k-points, 344 bands: 4677 s on 16 CPU cores (AMD EPYC)
r²SCAN+rVV10, self-consistent (for the spectrum), in VASP at 600 eV, 40 atoms of F3-354 (P1), 26 k-points, 344 bands: 5278 s on 16 CPU cores (AMD EPYC)
r²SCAN+rVV10, dielectric function at the held density (for the spectrum; 2 runs of its k-mesh series together), in VASP at 600 eV, 40 atoms of F3-354 (P1), 8 k-points, 656 bands: 7058 s on 16 CPU cores (AMD EPYC)
r²SCAN+rVV10, dielectric function at the held density (for the spectrum), in VASP at 600 eV, 40 atoms of F3-354 (P1), 10 k-points, 656 bands: 3864 s on 16 CPU cores (AMD EPYC)

Further known sources of error: the limited number of empty bands.
